# Searches of neighbouring compositions: TiSi3PbSe9

DFT here is VASP in r²SCAN+rVV10. “The potential” is a learned interatomic potential.

SiPbSe3, as DFT relaxed it:
P21/c; a 7.483, b 10.898, c 7.050, α 90.0, β 105.6, γ 90.0
Si 4e 0.685 0.292 0.511
Pb 4e 0.861 0.575 0.220
Se 4e 0.054 0.821 0.410
Se 4e 0.489 0.221 0.692
Se 4e 0.763 0.489 0.585
Si has 4 Se at 2.24–2.33 Å; Pb has 5 Se at 2.87–3.17 Å.

The relaxation of SiPbSe3 on the coarser k-mesh, printed by the script:
step   energy/eV  volume/Å³  force/(eV/Å)  pressure/GPa  cycles
   1  -438.45658    540.369        0.2025         1.176       9
   2  -438.47932    551.243        0.1952         0.659      12
   3   -438.5098    553.525        0.0272         0.013       9
   4  -438.51159    553.687        0.0079         0.022       9

VASP's OSZICAR for SiPbSe3, on the final 4×3×2 k-mesh:
       N       E                     dE             d eps       ncg     rms          rms(c)
DAV:   1    -0.438596842390E+03   -0.43860E+03   -0.35306E+00  3752   0.113E+01    0.281E+00
DAV:   2    -0.438520253434E+03    0.76589E-01   -0.27875E-01  4616   0.283E+00    0.227E+00
DAV:   3    -0.438517848010E+03    0.24054E-02   -0.14839E-01  4008   0.128E+00    0.718E-01
DAV:   4    -0.438516526120E+03    0.13219E-02   -0.27295E-02  4200   0.525E-01    0.354E-01
DAV:   5    -0.438516335605E+03    0.19051E-03   -0.22838E-03  4192   0.188E-01    0.532E-02
DAV:   6    -0.438516323685E+03    0.11920E-04   -0.48144E-04  4064   0.889E-02    0.252E-02
DAV:   7    -0.438516327817E+03   -0.41322E-05   -0.95371E-05  3480   0.304E-02    0.164E-02
DAV:   8    -0.438516326426E+03    0.13917E-05   -0.52083E-06  2008   0.161E-02
   1 F= -.43851633E+03 E0= -.43851633E+03  d E =-.555713-117

Si2PbSe5, as DFT relaxed it:
P1; a 6.896, b 7.239, c 10.756, α 70.4, β 82.0, γ 65.5
Si 0.794 0.346 0.718
Si 0.883 0.366 0.031
Si 0.294 0.064 0.281
Si 0.383 0.396 0.969
Pb 0.382 0.918 0.616
Pb 0.883 0.534 0.384
Se 0.358 0.271 0.372
Se 0.858 0.643 0.629
Se 0.490 0.047 0.091
Se 0.434 0.404 0.754
Se 0.934 0.158 0.246
Se 0.990 0.138 0.909
Se 0.375 0.732 0.421
Se 0.534 0.598 0.010
Se 0.034 0.607 0.991
Se 0.875 0.153 0.579
Si has 4 Se at 2.24–2.34 Å; Pb has 5 Se at 2.86–3.40 Å.

The relaxation of Si2PbSe5 on the coarser k-mesh, printed by the script:
step   energy/eV  volume/Å³  force/(eV/Å)  pressure/GPa  cycles
   1   -296.1212    448.349        0.2546         1.002       8
   2  -296.14069    457.373         0.247         0.591      13
   3  -296.15879    460.399        0.0297         0.046       9
   4  -296.15925     460.49        0.0179        -0.027       9
   5  -296.15976    460.285        0.0016         0.029       9

VASP's OSZICAR for Si2PbSe5, on the final 4×4×3 k-mesh:
       N       E                     dE             d eps       ncg     rms          rms(c)
DAV:   1    -0.296209277885E+03   -0.29621E+03   -0.24220E+00  5208   0.107E+01    0.279E+00
DAV:   2    -0.296176877790E+03    0.32400E-01   -0.19144E-01  5784   0.246E+00    0.220E+00
DAV:   3    -0.296179103486E+03   -0.22257E-02   -0.10063E-01  5064   0.140E+00    0.366E-01
DAV:   4    -0.296175782398E+03    0.33211E-02   -0.22636E-02  5296   0.708E-01    0.284E-01
DAV:   5    -0.296175889932E+03   -0.10753E-03   -0.22291E-03  5768   0.222E-01    0.618E-02
DAV:   6    -0.296175885975E+03    0.39578E-05   -0.14743E-04  5496   0.593E-02    0.276E-02
DAV:   7    -0.296175878703E+03    0.72712E-05   -0.49538E-05  5000   0.295E-02    0.137E-02
DAV:   8    -0.296175880290E+03   -0.15865E-05   -0.56406E-06  2984   0.155E-02
   1 F= -.29617588E+03 E0= -.29617588E+03  d E =-.331208E-29

SiPbSe4, as DFT relaxed it:
P-1; a 7.287, b 8.322, c 11.573, α 99.2, β 103.1, γ 90.2
Si 2i 0.234 0.961 0.247
Si 2i 0.729 0.425 0.242
Pb 2i 0.747 0.852 0.294
Pb 2i 0.244 0.553 0.286
Se 2i 0.187 0.881 0.415
Se 2i 0.962 0.064 0.140
Se 2i 0.541 0.732 0.860
Se 2i 0.343 0.766 0.127
Se 2i 0.836 0.576 0.125
Se 2i 0.052 0.751 0.680
Se 2i 0.448 0.175 0.325
Se 2i 0.316 0.426 0.587
Si has 4 Se at 2.23–2.32 Å; Pb has 6 Se at 2.94–3.49 Å; Se–Se contacts of 2.40–2.41 Å.

The relaxation of SiPbSe4 on the coarser k-mesh, printed by the script:
step   energy/eV  volume/Å³  force/(eV/Å)  pressure/GPa  cycles
   1   -494.7011    654.281        0.2301         1.176      10
   2  -494.73764    667.441         0.229         0.739      11
   3  -494.78458    674.286        0.0193         0.046      10

VASP's OSZICAR for SiPbSe4, on the final 4×3×2 k-mesh:
       N       E                     dE             d eps       ncg     rms          rms(c)
DAV:   1    -0.494887944520E+03   -0.49489E+03   -0.39343E+00  4368   0.106E+01    0.309E+00
DAV:   2    -0.494784857649E+03    0.10309E+00   -0.29837E-01  5032   0.284E+00    0.229E+00
DAV:   3    -0.494787287014E+03   -0.24294E-02   -0.21450E-01  4536   0.145E+00    0.683E-01
DAV:   4    -0.494783512889E+03    0.37741E-02   -0.53506E-02  4592   0.752E-01    0.390E-01
DAV:   5    -0.494782917445E+03    0.59544E-03   -0.52913E-03  4856   0.262E-01    0.753E-02
DAV:   6    -0.494782851749E+03    0.65695E-04   -0.86861E-04  5096   0.112E-01    0.519E-02
DAV:   7    -0.494782872739E+03   -0.20989E-04   -0.26437E-04  4208   0.442E-02    0.209E-02
DAV:   8    -0.494782863722E+03    0.90164E-05   -0.15560E-05  2840   0.207E-02    0.126E-02
DAV:   9    -0.494782860042E+03    0.36805E-05   -0.33683E-05  3560   0.190E-02
   1 F= -.49478286E+03 E0= -.49478286E+03  d E =-.431332E-21

TiSiPbSe5, as DFT relaxed it:
P-1; a 6.992, b 7.267, c 8.964, α 103.4, β 93.5, γ 104.1
Ti 2i 0.496 0.727 0.994
Si 2i 0.224 0.864 0.745
Pb 2i 0.939 0.723 0.303
Se 2i 0.765 0.058 0.991
Se 2i 0.748 0.546 0.946
Se 2i 0.608 0.368 0.304
Se 2i 0.580 0.857 0.299
Se 2i 0.914 0.798 0.633
Ti has 6 Se at 2.45–2.68 Å; Si has 4 Se at 2.23–2.29 Å; Pb has 5 Se at 2.90–3.28 Å.

The relaxation of TiSiPbSe5 on the coarser k-mesh, printed by the script:
step   energy/eV  volume/Å³  force/(eV/Å)  pressure/GPa  cycles
   1  -313.16816    414.488        0.2456         1.061      10
   2  -313.19113    422.821        0.2448         0.586      13
   3  -313.21248    426.484        0.0186         0.061      14

VASP's OSZICAR for TiSiPbSe5, on the final 4×4×3 k-mesh:
       N       E                     dE             d eps       ncg     rms          rms(c)
DAV:   1    -0.313720948805E+03   -0.31372E+03   -0.37592E+00  7000   0.203E+01    0.474E+00
DAV:   2    -0.313799197997E+03   -0.78249E-01   -0.25005E+00  7208   0.207E+01    0.610E+00
DAV:   3    -0.313204520609E+03    0.59468E+00   -0.10485E+00  7416   0.165E+01    0.160E+00
DAV:   4    -0.313234175488E+03   -0.29655E-01   -0.16814E-01  7712   0.324E+00    0.598E-01
DAV:   5    -0.313227628220E+03    0.65473E-02   -0.34237E-02  7386   0.170E+00    0.230E-01
DAV:   6    -0.313227836594E+03   -0.20837E-03   -0.44123E-03  7472   0.455E-01    0.664E-02
DAV:   7    -0.313227837678E+03   -0.10844E-05   -0.61244E-04  7468   0.150E-01    0.308E-02
DAV:   8    -0.313227838996E+03   -0.13177E-05   -0.88096E-05  6450   0.683E-02    0.108E-02
DAV:   9    -0.313227838846E+03    0.15036E-06   -0.85036E-06  3973   0.260E-02
   1 F= -.31322784E+03 E0= -.31322784E+03  d E =-.107350E-77

Se, as DFT relaxed it:
P3221; a 4.321, b 4.321, c 5.025, α 90.0, β 90.0, γ 120.0
Se 3b 0.227 0.000 0.167
Se–Se contacts of 2.39 Å.

The relaxation of Se on the coarser k-mesh, printed by the script:
step  energy/eV  volume/Å³  force/(eV/Å)  pressure/GPa  cycles
   1  -42.43173     93.942        0.1435        -0.918       8
   2  -42.44611     92.073        0.1413        -0.785      10
   3  -42.48799      84.55        0.1591        -0.016      11
   4  -42.49432     79.294        0.0917         0.729      10
   5   -42.4967     81.234        0.0034         0.011      10

VASP's OSZICAR for Se, on the final 9×9×7 k-mesh:
       N       E                     dE             d eps       ncg     rms          rms(c)
DAV:   1    -0.424946337211E+02   -0.42495E+02   -0.27271E-01  3408   0.328E+00    0.180E-01
DAV:   2    -0.424967003052E+02   -0.20666E-02   -0.12193E-02  4392   0.531E-01    0.134E-01
DAV:   3    -0.424969755002E+02   -0.27519E-03   -0.60972E-04  3792   0.162E-01    0.247E-02
DAV:   4    -0.424969859573E+02   -0.10457E-04   -0.82491E-05  4392   0.472E-02    0.141E-02
DAV:   5    -0.424969899570E+02   -0.39997E-05   -0.12742E-05  3912   0.255E-02    0.354E-03
DAV:   6    -0.424969902250E+02   -0.26799E-06   -0.15070E-06  3768   0.547E-03
   1 F= -.42496990E+02 E0= -.42496990E+02  d E =-.401411E-13

Si, as DFT relaxed it:
Fd-3m (origin choice 1); a 5.431, b 5.431, c 5.431, α 90.0, β 90.0, γ 90.0
Si 8a 0.250 0.250 0.250
Si has 4 neighbours at 2.35 Å.

The relaxation of Si on the coarser k-mesh, printed by the script:
step  energy/eV  volume/Å³  force/(eV/Å)  pressure/GPa  cycles
   1  -17.39534      40.33             0        -0.631       6
   2  -17.39587     40.047             0         0.058       9

VASP's OSZICAR for Si, on the final 11×11×11 k-mesh:
       N       E                     dE             d eps       ncg     rms          rms(c)
DAV:   1    -0.174033457542E+02   -0.17403E+02   -0.31831E-01  3840   0.149E+00    0.244E+00
DAV:   2    -0.174041282621E+02   -0.78251E-03   -0.33758E-03  5040   0.170E-01    0.167E+00
DAV:   3    -0.174040156388E+02    0.11262E-03   -0.13376E-04  3920   0.362E-02    0.394E-01
DAV:   4    -0.174040643577E+02   -0.48719E-04   -0.42120E-06  4768   0.664E-03    0.223E-02
DAV:   5    -0.174040669336E+02   -0.25759E-05   -0.59584E-07  4496   0.213E-03    0.268E-03
DAV:   6    -0.174040669186E+02    0.15028E-07   -0.26370E-08  3360   0.498E-04
   1 F= -.17404067E+02 E0= -.17404067E+02  d E =-.169512E-09

The lowest states of the two searches for TiSiPbSe5, in the potential:
group  atoms  Å³/atom  meV/atom
P-1       16    25.91       0.0
C2/c      32    26.43       2.1
C2/c      32    26.43       2.1
P-1       16    26.45       2.2
P-1       16    26.45       2.2
P-1       48    26.43       2.4
C2/m      16    26.44       2.4
C2/m      16    26.44       2.4
P-1       32    26.29       4.0
P-1       32    26.49       4.4
P-1       32    26.77       9.3
P-1       16    25.40      16.5

The lowest of them:
P-1; a 6.921, b 7.200, c 8.873, α 103.1, β 93.1, γ 104.3
Ti 2i 0.498 0.727 0.993
Si 2i 0.222 0.864 0.744
Pb 2i 0.935 0.722 0.305
Se 2i 0.769 0.060 0.990
Se 2i 0.753 0.546 0.944
Se 2i 0.605 0.367 0.306
Se 2i 0.578 0.856 0.300
Se 2i 0.909 0.797 0.634
Ti has 6 Se at 2.44–2.67 Å; Si has 4 Se at 2.22–2.29 Å; Pb has 5 Se at 2.86–3.27 Å.

The lowest states of the two searches for TiSi2PbSe7, in the potential:
group  atoms  Å³/atom  meV/atom
P1        11    26.05       0.0
P1        11    25.27      11.6
P1        11    25.28      11.6
P1        11    25.67      14.0
C2        22    25.27      15.6
P1        44    25.66      15.8
P1        22    25.89      16.2
P1        22    25.81      19.0
P1        22    25.21      20.2
Cc        22    24.85      21.4
P-1       22    24.91      21.8
P1        22    26.48      24.7

The lowest of them:
P1; a 6.806, b 6.821, c 6.849, α 115.1, β 94.3, γ 91.5
Ti 0.457 0.004 0.553
Si 0.244 0.910 0.063
Si 0.890 0.072 0.760
Pb 0.078 0.421 0.482
Se 0.257 0.706 0.249
Se 0.666 0.322 0.841
Se 0.765 0.801 0.446
Se 0.430 0.211 0.301
Se 0.913 0.956 0.033
Se 0.391 0.747 0.753
Se 0.186 0.240 0.777
Ti has 6 Se at 2.48–2.69 Å; Si has 4 Se at 2.24–2.31 Å; Pb has 4 Se at 2.84–3.25 Å.

The lowest states of the two searches for TiSi2Pb2Se8, in the potential:
group  atoms  Å³/atom  meV/atom
P-1       13    25.50       0.0
P-1       13    25.50       0.0
C2/c      26    27.62       3.1
P1        26    26.40      17.2
P-1       26    26.99      21.6
P1        26    26.46      21.7
P1        26    25.49      22.1
P1        26    25.49      22.1
P-1       26    27.25      22.1
P1        26    26.18      22.9
P1        26    25.77      23.0
C2        26    26.12      23.0

The lowest of them:
P-1; a 5.982, b 6.747, c 9.114, α 72.8, β 78.8, γ 71.7
Ti 1b 0.000 0.000 0.500
Si 2i 0.578 0.889 0.743
Pb 2i 0.840 0.312 0.898
Se 2i 0.806 0.108 0.239
Se 2i 0.830 0.680 0.593
Se 2i 0.664 0.724 0.991
Se 2i 0.635 0.220 0.633
Ti has 6 Se at 2.52–2.66 Å; Si has 4 Se at 2.26–2.28 Å; Pb has 7 Se at 2.96–3.37 Å.

The lowest states of the two searches for SiPbSe3, in the potential:
group    atoms  Å³/atom  meV/atom
P21/c       20    27.02       0.0
P21/c       20    27.02       0.0
P21/m       20    27.76       2.9
P21/m       20    27.76       2.9
P21/c       20    26.42      12.4
P21/c       20    27.31      12.7
P21/c       20    27.32      12.7
P-1         20    26.99      13.0
P-1         40    26.86      16.7
P212121     20    26.93      17.1
P212121     20    26.91      17.1
P-1         20    28.33      17.6

The lowest of them:
P21/c; a 7.397, b 10.879, c 6.983, α 90.0, β 105.9, γ 90.0
Si 4e 0.683 0.291 0.511
Pb 4e 0.862 0.571 0.219
Se 4e 0.052 0.820 0.407
Se 4e 0.484 0.222 0.691
Se 4e 0.761 0.489 0.584
Si has 4 Se at 2.24–2.32 Å; Pb has 5 Se at 2.83–3.17 Å.

The lowest states of the two searches for Si2PbSe5, in the potential:
group    atoms  Å³/atom  meV/atom
Cc          16    28.02       0.0
P-1         16    26.77       3.2
P-1         16    26.77       3.2
P1          32    28.00      12.5
P-1         16    27.32      13.7
P1          16    27.58      15.9
P-1         16    27.30      16.5
P-1         16    27.30      16.5
P-1         16    26.57      17.7
P-1         16    28.43      19.1
P212121     32    26.31      24.7
P-1         16    26.79      25.3

The lowest of them:
P1; a 6.839, b 7.139, c 10.688, α 70.5, β 82.1, γ 65.7
Si 0.208 0.935 0.719
Si 0.116 0.608 0.031
Si 0.709 0.654 0.281
Si 0.616 0.639 0.969
Pb 0.619 0.457 0.613
Pb 0.119 0.069 0.387
Se 0.642 0.353 0.370
Se 0.142 0.723 0.630
Se 0.508 0.867 0.093
Se 0.567 0.848 0.753
Se 0.068 0.601 0.247
Se 0.008 0.960 0.907
Se 0.624 0.843 0.426
Se 0.464 0.396 0.007
Se 0.964 0.403 0.993
Se 0.125 0.268 0.574
Si has 4 Se at 2.24–2.32 Å; Pb has 4 Se at 2.83–3.17 Å.

The lowest states of the two searches for SiPbSe4, in the potential:
group  atoms  Å³/atom  meV/atom
P-1       24    27.26       0.0
Cc        24    26.91       0.3
P1        24    27.09       0.8
P-1       12    27.40       0.9
P1        24    27.05       1.0
C2/c      12    27.70       3.3
P1        24    27.70       3.7
P1        24    27.55       8.6
C2/c      12    28.49      10.1
P21       12    26.81      18.2
P1        24    27.01      21.4
P-1       12    28.35      22.6

The lowest of them:
P-1; a 7.248, b 8.256, c 11.426, α 99.5, β 103.8, γ 90.2
Si 2i 0.231 0.962 0.247
Si 2i 0.726 0.424 0.241
Pb 2i 0.745 0.849 0.294
Pb 2i 0.243 0.557 0.289
Se 2i 0.183 0.883 0.417
Se 2i 0.959 0.065 0.138
Se 2i 0.547 0.733 0.861
Se 2i 0.338 0.762 0.127
Se 2i 0.833 0.575 0.124
Se 2i 0.052 0.751 0.679
Se 2i 0.449 0.177 0.327
Se 2i 0.317 0.424 0.586
Si has 4 Se at 2.23–2.32 Å; Pb has 6 Se at 2.90–3.49 Å; Se–Se contacts of 2.39 Å.

The lowest states of the two searches for TiPbSe3, in the potential:
group  atoms  Å³/atom  meV/atom
Pna21     40    24.15       0.0
P21/c     20    24.14       0.0
P-1       60    25.54      11.1
P-1       60    25.54      11.1
P1        60    25.69      11.6
P1        60    25.60      12.3
P21       20    25.02      12.7
P1        20    25.02      12.7
P1        20    25.00      12.7
P21       20    25.03      12.7
P21       20    25.03      12.8
P1        20    25.00      12.8

The lowest of them:
Pna21; a 18.311, b 3.728, c 14.151, α 90.0, β 90.0, γ 90.0
Ti 4a 0.205 0.284 0.948
Ti 4a 0.045 0.716 0.052
Pb 4a 0.113 0.752 0.669
Pb 4a 0.137 0.252 0.331
Se 4a 0.288 0.756 0.013
Se 4a 0.962 0.243 0.988
Se 4a 0.134 0.244 0.105
Se 4a 0.116 0.757 0.895
Se 4a 0.253 0.254 0.782
Se 4a 0.997 0.745 0.218
Ti has 6 Se at 2.50–2.66 Å; Pb has 4 Se at 2.81–3.20 Å.

The lowest states of the two searches for Ti2PbSe5, in the potential:
group  atoms  Å³/atom  meV/atom
P1        64    23.54       0.0
P1        32    23.32       0.4
P1        32    23.41       2.0
P1        32    23.44       2.6
P1        32    23.44       2.6
P1        32    23.59       5.0
P1        64    24.57      16.9
P-1       32    24.34      17.5
P1        32    23.92      21.5
P1        48    23.95      22.7
P1        32    23.95      23.5
P1        32    23.87      24.2

The lowest of them:
P1; a 6.086, b 7.077, c 34.996, α 88.3, β 88.9, γ 89.5
Ti 0.420 0.017 0.659
Ti 0.363 0.450 0.171
Ti 0.382 0.471 0.001
Ti 0.402 0.011 0.830
Ti 0.921 0.784 0.659
Ti 0.863 0.211 0.171
Ti 0.882 0.238 0.001
Ti 0.902 0.744 0.830
Ti 0.424 0.518 0.659
Ti 0.364 0.949 0.172
Ti 0.382 0.971 0.001
Ti 0.402 0.511 0.830
Ti 0.924 0.284 0.659
Ti 0.863 0.713 0.172
Ti 0.882 0.738 0.001
Ti 0.902 0.244 0.830
Pb 0.392 0.322 0.370
Pb 0.386 0.022 0.522
Pb 0.063 0.978 0.302
Pb 0.875 0.070 0.437
Pb 0.526 0.774 0.371
Pb 0.812 0.495 0.534
Pb 0.914 0.521 0.300
Pb 0.204 0.598 0.457
Se 0.593 0.784 0.614
Se 0.503 0.060 0.315
Se 0.535 0.213 0.128
Se 0.554 0.737 0.957
Se 0.573 0.757 0.786
Se 0.000 0.737 0.366
Se 0.693 0.947 0.216
Se 0.711 0.471 0.045
Se 0.730 0.999 0.874
Se 0.749 0.019 0.702
Se 0.092 0.031 0.614
Se 0.964 0.864 0.510
Se 0.035 0.460 0.128
Se 0.054 0.983 0.957
Se 0.074 0.011 0.786
Se 0.406 0.027 0.441
Se 0.193 0.204 0.216
Se 0.211 0.226 0.045
Se 0.230 0.745 0.874
Se 0.250 0.772 0.702
Se 0.593 0.282 0.615
Se 0.454 0.566 0.303
Se 0.535 0.715 0.128
Se 0.554 0.237 0.957
Se 0.573 0.257 0.786
Se 0.945 0.242 0.356
Se 0.691 0.447 0.215
Se 0.711 0.971 0.045
Se 0.730 0.499 0.874
Se 0.749 0.519 0.703
Se 0.093 0.532 0.615
Se 0.275 0.403 0.528
Se 0.037 0.960 0.128
Se 0.054 0.483 0.957
Se 0.074 0.511 0.786
Se 0.772 0.447 0.455
Se 0.193 0.702 0.216
Se 0.211 0.726 0.045
Se 0.230 0.245 0.874
Se 0.251 0.272 0.702
Ti has 6 Se at 2.49–2.61 Å; Pb has 3 to 5 Se at 2.75–3.35 Å.

The lowest states of the two searches for TiSiSe4, in the potential:
group  atoms  Å³/atom  meV/atom
P-1       12    23.10       0.0
C2/c      24    23.09       1.2
P1        24    27.67       6.8
Pc        24    27.76       7.6
P1        24    23.57       7.9
P21/c     24    27.83       8.1
P1        24    23.65       8.4
P1        36    22.84       9.0
P1        24    23.71       9.4
P1        12    24.09      10.5
P1        48    29.20      15.2
P1        48    29.23      15.2

The lowest of them:
P-1; a 3.514, b 6.317, c 12.642, α 85.7, β 82.1, γ 90.0
Ti 2i 0.778 0.750 0.002
Si 2i 0.534 0.695 0.432
Se 2i 0.931 0.113 0.641
Se 2i 0.184 0.559 0.123
Se 2i 0.305 0.936 0.880
Se 2i 0.554 0.355 0.387
Ti has 6 Se at 2.47–2.64 Å; Si has 4 Se at 2.26–2.29 Å.

The lowest states of the two searches for TiSi2Se6, in the potential:
group  atoms  Å³/atom  meV/atom
P1        18    25.25       0.0
P1        18    25.29       0.2
P1        18    25.34       1.2
P1        18    25.43       1.4
P1        18    25.34       2.0
P1        18    25.38       2.1
P1        18    25.39       2.1
P1        18    23.78       2.9
P1        18    23.79       3.0
P1        18    23.93       5.4
P1        18    24.92       8.5
P1        18    24.93       8.6

The lowest of them:
P1; a 3.527, b 6.101, c 21.284, α 97.2, β 90.0, γ 90.0
Ti 0.178 0.595 0.337
Ti 0.635 0.095 0.340
Si 0.157 0.537 0.943
Si 0.655 0.146 0.734
Si 0.157 0.357 0.064
Si 0.656 0.327 0.613
Se 0.651 0.733 0.265
Se 0.657 0.629 0.883
Se 0.162 0.957 0.412
Se 0.156 0.417 0.553
Se 0.155 0.053 0.794
Se 0.158 0.713 0.044
Se 0.161 0.228 0.267
Se 0.156 0.181 0.963
Se 0.652 0.462 0.411
Se 0.655 0.970 0.633
Se 0.656 0.502 0.714
Se 0.657 0.267 0.125
Ti has 6 Se at 2.49–2.62 Å; Si has 4 Se at 2.27–2.29 Å.

The lowest states of the two searches for SiSe2, in the potential:
group  atoms  Å³/atom  meV/atom
Cmce      12    25.58       0.0
Cmce      12    25.55       0.0
Fdd2      18    26.12       0.0
P21/c     12    25.94       0.2
P21/c     12    25.96       0.2
P-1       24    26.08       1.0
P-1       24    26.10       1.0
C2/c      12    25.65       1.2
P21/c     24    26.57       2.6
P21/c     24    26.57       2.6
Pc        24    26.08       3.4
P21/c     24    26.09       3.4

The lowest of them:
Cmce; a 10.935, b 11.433, c 4.911, α 90.0, β 90.0, γ 90.0
Si 8d 0.868 0.000 0.500
Se 8f 0.500 0.118 0.229
Se 8e 0.750 0.875 0.250
Si has 4 Se at 2.28 Å.
